# The study of a defect in HSE06 for F1-1: Cs2KZn6H12Au3N6O30

Its self-consistent runs, the preliminary ones and those for corrections included. Energies and band edges depend on the cutoff and k-points, and different programs and functionals share no zero. A gap that is reported also takes in k-points off these meshes
| Program | Functional | Cutoff (eV) | Cell | Å³/atom | k-points | Energy (eV) | Band edges on its mesh (eV) | Pressure (GPa) | Largest force (eV/Å) |
| --- | --- | --- | --- | --- | --- | --- | --- | --- | --- |
| Our DFT code | r2scan+rvv10 | 500 | Cs2K1Zn6Au3N6H12O30 | 12.659 | 10 | −91862.32966 | 3.8853 6.3306 | −0.189 | 0.0785 |
| Our DFT code | r2scan+rvv10 | 500 | Cs2K1Zn6Au3N6H12O30 | 12.634 | 10 | −91862.33258 | 3.9035 6.3561 | −0.001 | 0.0062 |
| Our DFT code | r2scan+rvv10 | 500 | Cs2K1Zn6Au3N6H12O30 | 12.634 | 31 | −91862.33252 | 3.9031 6.3540 | −0.001 | 0.0062 |
| Our DFT code | r2scan (the frozen core as stored) | 500 | Cs2K1Zn6Au3N6H12O30 | 12.634 | 10 | −91894.27996 | 3.9262 6.3683 | 0.836 | 0.0754 |
| Our DFT code | r2scan (the frozen core as stored) | 500 | Cs2K1Zn6Au3N6H12O30 | 12.634 | 31 | −91894.27990 | 3.9259 6.3661 | 0.836 | 0.0754 |
| Our DFT code | r2scan (the frozen core as stored) | 500 | Cs2K1Zn6Au3N6H12O30 | 12.634 | 31 | −91894.27990 | 3.9259 6.3661 |  |  |
| Our DFT code | hse06 (the frozen core as stored) | 500 | Cs2K1Zn6Au3N6H12O30 | 12.634 | 6 | −91747.36977 | 3.4468 6.8962 |  |  |
| Our DFT code | r2scan (the frozen core as stored) | 500 | Cs2K1Zn6Au3N6H12O30 | 12.634 | 19 | −91894.27980 | 3.9259 6.3678 | 0.836 | 0.0754 |
| VASP | r2scan | 420 | Cs2K1Zn6Au3N6H12O30 | 12.634 | 19 | −591.85121 |  | −0.639 | 0.7673 |
| VASP | r2scan+rvv10 | 420 | Cs2K1Zn6Au3N6H12O30 | 12.634 | 19 | −580.52251 |  | −1.454 | 0.8308 |
| Our DFT code | r2scan | 500 | Cs2K1Zn6Au3N6H12O30 | 12.634 | 10 | −91894.25832 | 3.9276 6.3723 | 0.867 | 0.0653 |
| Our DFT code | r2scan | 500 | Cs2K1Zn6Au3N6H12O30 | 12.634 | 31 | −91894.25826 | 3.9272 6.3702 | 0.867 | 0.0653 |
| Our DFT code | r2scan | 500 | Cs2K1Zn6Au3N6H12O30 | 12.634 | 10 | −91894.25832 | 3.9276 6.3723 |  |  |
| Our DFT code | r2scan | 500 | Cs2K1Zn6Au3N6H12O30 | 12.634 | 14 | −91894.25820 | 3.9276 6.3719 |  |  |

Its other runs
| Program | Run | Functional | Cutoff or basis | Atoms | k-mesh | Charge | Energy (eV) | Levels round the gap (eV) |
| --- | --- | --- | --- | --- | --- | --- | --- | --- |
| VASP | supercell | pbesol | 420 eV | 120 | one point |  | −653.11002 | 0.437 0.483 2.542 2.553 |
| VASP | supercell | pbesol | 420 eV | 120 | one point | +1 | −653.76553 | 0.084 0.394 2.361 2.486 |
| VASP | supercell | pbesol | 420 eV | 120 | one point | +1 | −653.49924 | 0.001 0.288 2.426 2.504 |
| VASP | supercell | pbesol | 420 eV | 120 | one point | +1 | −654.16729 | 0.122 0.414 2.323 2.457 |
| VASP | supercell | pbesol | 420 eV | 120 | one point | -1 | −650.63299 | 0.111 0.321 2.353 2.541 |
| VASP | supercell | pbesol | 420 eV | 120 | one point | -1 | −650.55963 | 0.366 0.555 2.347 2.530 |
| VASP | supercell | pbesol | 420 eV | 120 | one point | -1 | −650.69201 | 0.356 1.081 2.315 2.481 |
| VASP | supercell | pbesol | 420 eV | 120 | one point | -1 | −650.63650 | 0.123 0.328 2.345 2.536 |
| VASP | supercell | pbesol | 420 eV | 120 | one point | -1 | −651.00305 | 0.143 0.195 2.443 2.493 |
| VASP | supercell | pbesol | 420 eV | 120 | one point | +1 | −654.16705 | 0.125 0.417 2.329 2.455 |
| VASP | supercell | pbesol | 420 eV | 120 | one point |  | −651.76685 | 0.343 2.387 2.500 2.550; 0.062 0.345 2.527 2.610 |
| VASP | supercell | pbesol | 420 eV | 120 | one point |  | −651.82061 | 0.409 0.899 2.376 2.478; 0.040 0.411 1.179 2.378 |
| VASP | supercell | pbesol | 420 eV | 120 | one point |  | −651.76944 | 0.340 2.393 2.489 2.553; 0.058 0.343 2.523 2.599 |
| VASP | supercell | r2scan+rvv10 | 420 eV | 120 | one point |  | −1161.22522 | 0.171 0.229 2.567 2.582 |
| VASP | supercell | r2scan+rvv10 | 420 eV | 120 | one point | +1 | −1122.76371 | −0.176 0.130 2.377 2.472 |
| VASP | supercell | r2scan+rvv10 | 420 eV | 120 | one point | -1 | −1119.52907 | 0.078 0.882 2.348 2.524 |
| VASP | supercell | r2scan+rvv10 | 420 eV | 120 | one point |  | −1120.56258 | 0.111 0.621 2.391 2.444; −0.260 0.114 1.167 2.394 |
